# Excerpts of the DFT runs: Li18ScAlCrGa2FeP12

Calculated with VASP (r²SCAN+rVV10).

The nominal charges in Li18ScAlCrGa2FeP12 are Li +1, Sc +3, Al +3, Cr +3, Ga +3, Fe +3 and P -3.

VASP, the last line of OSZICAR for every state that had DFT:
polymorph F1, state F1-1, 36 atoms: 1 F= -.28091331E+03 E0= -.28091331E+03  d E =-.352558E-49  mag=     3.9997
    E0 / atoms = -280.91331 / 36 = -7.80315 eV
polymorph F1, state F1-5, 36 atoms: 1 F= -.28070514E+03 E0= -.28070514E+03  d E =-.898290E-22  mag=     4.0002
    E0 / atoms = -280.70514 / 36 = -7.79736 eV
polymorph F1, state F1-85, 36 atoms: 1 F= -.28035960E+03 E0= -.28035960E+03  d E =-.582552E-67  mag=     4.0000
    E0 / atoms = -280.35960 / 36 = -7.78777 eV
polymorph F1, state F1-330, 36 atoms: 1 F= -.28011128E+03 E0= -.28011128E+03  d E =-.126282E-56  mag=     3.9999
    E0 / atoms = -280.11128 / 36 = -7.78087 eV
polymorph F1, state F1-SQS, 36 atoms: 1 F= -.27905867E+03 E0= -.27905867E+03  d E =-.119911E-12  mag=     6.0000
    E0 / atoms = -279.05867 / 36 = -7.75163 eV
The same for the competing phases that are in no reaction up to 1200 K:
CrFeP, 12 atoms: 1 F= -.16730864E+03 E0= -.16729564E+03  d E =-.260041E-01  mag=     4.2718
    E0 / atoms = -167.29564 / 12 = -13.94130 eV
P2 (a lone molecule), 2 atoms: 1 F= -.15544250E+02 E0= -.15544250E+02  d E =-.756147E-11
    E0 / atoms = -15.54425 / 2 = -7.77212 eV

VASP's OSZICAR for state F1-1:
       N       E                     dE             d eps       ncg     rms          rms(c)
DAV:   1     0.248592666576E+04    0.24859E+04   -0.87375E+04 10292   0.169E+03
DAV:   2     0.107377920048E+03   -0.23785E+04   -0.22431E+04 12910   0.780E+02
DAV:   3    -0.309422380853E+03   -0.41680E+03   -0.39734E+03 16482   0.355E+02
DAV:   4    -0.346182093870E+03   -0.36760E+02   -0.35698E+02 17104   0.123E+02
DAV:   5    -0.349359264836E+03   -0.31772E+01   -0.30854E+01 16528   0.304E+01
DAV:   6    -0.349831094372E+03   -0.47183E+00   -0.46036E+00 16912   0.137E+01    0.664E+01
DAV:   7    -0.291162884879E+03    0.58668E+02   -0.15362E+02 14648   0.137E+02    0.484E+01
DAV:   8    -0.280888859913E+03    0.10274E+02   -0.72333E+01 16384   0.154E+02    0.290E+01
DAV:   9    -0.281755740624E+03   -0.86688E+00   -0.16462E+01 15880   0.476E+01    0.295E+01
DAV:  10    -0.280209147215E+03    0.15466E+01   -0.70677E+00 16104   0.382E+01    0.193E+01
DAV:  11    -0.280924394511E+03   -0.71525E+00   -0.56966E+00 15440   0.178E+01    0.911E+00
DAV:  12    -0.280841036041E+03    0.83358E-01   -0.12279E+00 15776   0.112E+01    0.446E+00
DAV:  13    -0.280892683322E+03   -0.51647E-01   -0.36381E-01 15984   0.456E+00    0.226E+00
DAV:  14    -0.280896050460E+03   -0.33671E-02   -0.10184E-01 16778   0.255E+00    0.237E+00
DAV:  15    -0.280897534410E+03   -0.14840E-02   -0.21895E-02 16464   0.618E-01    0.256E+00
DAV:  16    -0.280893246482E+03    0.42879E-02   -0.29688E-02 15570   0.126E+00    0.290E+00
DAV:  17    -0.280881553424E+03    0.11693E-01   -0.67207E-02 14808   0.159E+00    0.520E+00
DAV:  18    -0.280902126151E+03   -0.20573E-01   -0.21277E-01 14946   0.354E+00    0.816E-01
DAV:  19    -0.280908891774E+03   -0.67656E-02   -0.13172E-01 15912   0.326E+00    0.391E+00
DAV:  20    -0.280909396762E+03   -0.50499E-03   -0.15497E-02 16216   0.807E-01    0.357E+00
DAV:  21    -0.280910688559E+03   -0.12918E-02   -0.28047E-02 15280   0.124E+00    0.698E-01
DAV:  22    -0.280911748973E+03   -0.10604E-02   -0.50004E-03 15128   0.444E-01    0.755E-01
DAV:  23    -0.280912155328E+03   -0.40635E-03   -0.17929E-03 14904   0.219E-01    0.561E-01
DAV:  24    -0.280912848306E+03   -0.69298E-03   -0.11424E-03 14504   0.281E-01    0.542E-01
DAV:  25    -0.280913269011E+03   -0.42071E-03   -0.15254E-03 15768   0.243E-01    0.333E-01
DAV:  26    -0.280913189976E+03    0.79034E-04   -0.56383E-04 14480   0.129E-01    0.117E-01
DAV:  27    -0.280913220294E+03   -0.30318E-04   -0.12703E-04 12256   0.976E-02    0.546E-02
DAV:  28    -0.280913308393E+03   -0.88099E-04   -0.11537E-04 12352   0.771E-02    0.318E-02
DAV:  29    -0.280913314581E+03   -0.61885E-05   -0.39564E-05 10184   0.571E-02
   1 F= -.28091331E+03 E0= -.28091331E+03  d E =-.352558E-49  mag=     3.9997

VASP's OUTCAR for state F1-1, positions and forces, with the atoms in the order Li Li Li Li Li Li Li Li Li Li Li Li Li Li Li Li Li Li Al P P P P P P P P P P P P Sc Cr Fe Ga Ga:
 POSITION                                       TOTAL-FORCE (eV/Angst)
 -----------------------------------------------------------------------------------
      5.19989      1.95378      2.59933        -0.000000      0.000544      0.000000
      6.48663      1.94083      0.01693        -0.000000      0.003563     -0.000000
      1.22665     -0.92095      3.89101        -0.001007      0.004051     -0.006464
      9.08537      1.99423      1.32133         0.003377      0.003063     -0.004645
      1.39425     -3.88573      3.93045        -0.001550      0.000723      0.005453
      2.71363     -3.87760      1.36953         0.004441     -0.006963      0.005420
      5.19989     -3.87984      2.59933        -0.000000     -0.004522      0.000000
      6.48663     -3.85753      0.01693        -0.000000     -0.000085      0.000000
      7.76784      1.98906      3.84340        -0.002128     -0.000611     -0.003647
      9.00553     -3.88573      1.26821         0.001550      0.000723     -0.005453
      7.85113     -0.90365      3.91698         0.004177      0.003807      0.000191
      9.17313     -0.92095      1.30766         0.001007      0.004051      0.006464
      5.19989      7.91884      2.59933        -0.000000      0.004036     -0.000000
      6.48663      7.91477      0.01693        -0.000000     -0.002611      0.000000
      7.68615     -3.87760      3.82914        -0.004441     -0.006963     -0.005420
      2.54865     -0.90365      1.28168        -0.004177      0.003807     -0.000191
      1.31441      1.99423      3.87734        -0.003377      0.003063      0.004645
      2.63194      1.98906      1.35526         0.002128     -0.000611      0.003647
      6.48663     -0.94944      0.01693        -0.000000     -0.000015      0.000000
      7.08518      0.39352      1.89897        -0.001193     -0.001385     -0.002572
      5.85839      3.51936      4.47932        -0.000722     -0.001606      0.002513
      4.61562     -2.27368      0.69968         0.002760      0.001379      0.000339
      3.38511     -5.50571      3.34963         0.002416     -0.001409     -0.000436
      7.01467     -5.50571      1.84904        -0.002416     -0.001409      0.000436
      5.78416     -2.27368      4.49898        -0.002760      0.001379     -0.000339
     11.19208      0.74158      0.69860        -0.000967     -0.000497      0.002142
      3.31035      6.32048      3.19025        -0.001183      0.000134     -0.000130
      7.08943      6.32048      2.00842         0.001183      0.000134      0.000130
     -0.79230      0.74158      4.50006         0.000967     -0.000497     -0.002142
      4.54139      3.51936      0.71934         0.000722     -0.001606     -0.002513
      3.31460      0.39352      3.29969         0.001193     -0.001385      0.002572
      6.48663      4.92691      0.01693        -0.000000     -0.001008      0.000000
      6.48663     -6.77560      0.01693        -0.000000      0.001067     -0.000000
      5.19989     -6.78175      2.59933        -0.000000     -0.000894      0.000000
      5.19989      4.91784      2.59933        -0.000000     -0.001289      0.000000
      5.19989     -0.93805      2.59933        -0.000000     -0.000159      0.000000
 -----------------------------------------------------------------------------------
    total drift:                                0.000000      0.107331     -0.000003
